# A shear to the peak of the stress for F1-1: LiScAlPbBr9

Its self-consistent runs, the preliminary ones and those for corrections included. Energies and band edges depend on the cutoff and k-points, and different programs and functionals share no zero. A gap that is reported also takes in k-points off these meshes
| Program | Functional | Cutoff (eV) | Cell | Å³/atom | k-points | Energy (eV) | Band edges on its mesh (eV) | Pressure (GPa) | Largest force (eV/Å) |
| --- | --- | --- | --- | --- | --- | --- | --- | --- | --- |
| Our DFT code | r2scan+rvv10 | 500 | Li2Pb2Sc2Al2Br18 | 30.860 | 10 | −79890.57810 | 1.8592 5.3053 | −0.002 | 0.0020 |
| Our DFT code | r2scan+rvv10 | 500 | Li2Pb2Sc2Al2Br18 | 30.860 | 26 | −79890.57826 | 1.8592 5.3037 | −0.002 | 0.0020 |
| Our DFT code | r2scan+rvv10 | 500 | Li2Pb2Sc2Al2Br18 | 30.860 | 13 | −79890.57589 | 1.8606 5.3108 | 0.009 | 0.0019 |
| Our DFT code | r2scan+rvv10 | 500 | Li2Pb2Sc2Al2Br18 | 31.169 | 13 | −79890.56997 | 1.7671 5.2180 | −0.123 | 0.0014 |
| Our DFT code | r2scan+rvv10 | 500 | Li2Pb2Sc2Al2Br18 | 31.169 | 13 | −79890.57124 | 1.7472 5.2119 | −0.105 | 0.0017 |
| Our DFT code | r2scan+rvv10 | 500 | Li2Pb2Sc2Al2Br18 | 31.169 | 13 | −79890.57024 | 1.7557 5.2128 | −0.118 | 0.0024 |
| Our DFT code | r2scan+rvv10 | 500 | Li2Pb2Sc2Al2Br18 | 30.860 | 13 | −79890.57340 | 1.8579 5.3132 | 0.018 | 0.0009 |
| Our DFT code | r2scan+rvv10 | 500 | Li2Pb2Sc2Al2Br18 | 30.860 | 13 | −79890.57388 | 1.8623 5.3090 | −0.009 | 0.0011 |
| Our DFT code | r2scan+rvv10 | 500 | Li2Pb2Sc2Al2Br18 | 30.882 | 13 | −79890.57614 | 1.8532 5.3025 | 0.000 | 0.0019 |
| Our DFT code | r2scan+rvv10 | 500 | Li2Pb2Sc2Al2Br18 | 30.947 | 13 | −79890.54326 | 1.8369 5.2967 | 0.031 | 0.0018 |
| Our DFT code | r2scan+rvv10 | 500 | Li2Pb2Sc2Al2Br18 | 31.033 | 13 | −79890.54368 | 1.8090 5.2698 | −0.004 | 0.0020 |
| Our DFT code | r2scan+rvv10 | 500 | Li2Pb2Sc2Al2Br18 | 31.023 | 13 | −79890.54368 | 1.8122 5.2731 | 0.001 | 0.0009 |
| Our DFT code | r2scan+rvv10 | 500 | Li2Pb2Sc2Al2Br18 | 31.212 | 13 | −79890.44028 | 1.7652 5.2322 | 0.063 | 0.0004 |
| Our DFT code | r2scan+rvv10 | 500 | Li2Pb2Sc2Al2Br18 | 31.352 | 13 | −79890.44174 | 1.7201 5.1893 | 0.010 | 0.0014 |
| Our DFT code | r2scan+rvv10 | 500 | Li2Pb2Sc2Al2Br18 | 31.378 | 13 | −79890.44197 | 1.7127 5.1814 | −0.001 | 0.0015 |
| Our DFT code | r2scan+rvv10 | 500 | Li2Pb2Sc2Al2Br18 | 31.736 | 13 | −79890.28945 | 1.6209 5.0922 | 0.068 | 0.0023 |
| Our DFT code | r2scan+rvv10 | 500 | Li2Pb2Sc2Al2Br18 | 31.910 | 13 | −79890.29146 | 1.5673 5.0402 | 0.010 | 0.0013 |
| Our DFT code | r2scan+rvv10 | 500 | Li2Pb2Sc2Al2Br18 | 31.939 | 13 | −79890.29151 | 1.5584 5.0317 | −0.001 | 0.0011 |
| Our DFT code | r2scan+rvv10 | 500 | Li2Pb2Sc2Al2Br18 | 32.503 | 13 | −79890.12875 | 1.4043 4.8781 | 0.016 | 0.0017 |
| Our DFT code | r2scan+rvv10 | 500 | Li2Pb2Sc2Al2Br18 | 32.560 | 13 | −79890.12814 | 1.3854 4.8615 | 0.007 | 0.0018 |
| Our DFT code | r2scan+rvv10 | 500 | Li2Pb2Sc2Al2Br18 | 32.582 | 13 | −79890.12816 | 1.3789 4.8555 | −0.002 | 0.0011 |
| Our DFT code | r2scan+rvv10 | 500 | Li2Pb2Sc2Al2Br18 | 31.658 | 13 | −79890.37084 | 1.6351 5.1062 | −0.007 | 0.0016 |
| Our DFT code | r2scan+rvv10 | 500 | Li2Pb2Sc2Al2Br18 | 31.641 | 13 | −79890.37090 | 1.6402 5.1116 | −0.001 | 0.0014 |
| Our DFT code | r2scan+rvv10 | 500 | Li2Pb2Sc2Al2Br18 | 32.260 | 13 | −79890.20861 | 1.4695 4.9445 | 0.004 | 0.0018 |
| Our DFT code | r2scan+rvv10 | 500 | Li2Pb2Sc2Al2Br18 | 32.265 | 13 | −79890.20884 | 1.4684 4.9432 | 0.000 | 0.0019 |
| Our DFT code | r2scan+rvv10 | 500 | Li2Pb2Sc2Al2Br18 | 32.423 | 13 | −79890.16784 | 1.4237 4.8999 | 0.001 | 0.0009 |
